# A search for the first reaction for F1-1: Ba12Zr2Ti2Si3Ge3Pb2O36

Its self-consistent runs, the preliminary ones and those for corrections included. Energies and band edges depend on the cutoff and k-points, and different programs and functionals share no zero
| Program | Functional | Cutoff (eV) | Cell | Å³/atom | k-points | Energy (eV) | Pressure (GPa) | Largest force (eV/Å) |
| --- | --- | --- | --- | --- | --- | --- | --- | --- |
| VASP | r2scan+rvv10 (spin) | 500 | Ba4Ge8O20 | 12.333 | 7 | −405.92536 |  | 0.2115 |
| VASP | r2scan+rvv10 | 600 | Ba4Ge8O20 | 12.179 | 6 | −406.00955 | −0.090 | 0.0362 |
| VASP | r2scan+rvv10 | 600 | Ba4Ge8O20 | 12.179 | 20 | −406.02058 | −0.094 | 0.0367 |
| VASP | r2scan+rvv10 (spin) | 500 | Ba8Si4O16 | 16.029 | 6 | −438.99417 |  | 0.0820 |
| VASP | r2scan+rvv10 | 600 | Ba8Si4O16 | 15.754 | 5 | −439.03793 | −0.018 | 0.0126 |
| VASP | r2scan+rvv10 | 600 | Ba8Si4O16 | 15.754 | 16 | −439.04045 | 0.002 | 0.0135 |
| VASP | r2scan+rvv10 (spin) | 500 | Ba1Ti1O3 | 13.040 | 16 | −77.00725 |  | 0.0569 |
| VASP | r2scan+rvv10 | 600 | Ba1Ti1O3 | 12.866 | 12 | −77.02328 | 0.108 | 0.0233 |
| VASP | r2scan+rvv10 | 600 | Ba1Ti1O3 | 12.866 | 58 | −77.02735 | 0.085 | 0.0378 |
| VASP | r2scan+rvv10 (spin) | 500 | Ba2Zr1Pb1O6 | 15.325 | 4 | −197.50011 |  | 0.0809 |
| VASP | r2scan+rvv10 | 600 | Ba2Zr1Pb1O6 | 15.136 | 4 | −197.52845 | 0.072 | 0.0059 |
| VASP | r2scan+rvv10 | 600 | Ba2Zr1Pb1O6 | 15.136 | 10 | −197.53703 | 0.057 | 0.0057 |
| VASP | r2scan+rvv10 (spin) | 500 | Ba4Ti2Si4O16 | 14.713 | 7 | −353.01723 |  | 0.1326 |
| VASP | r2scan+rvv10 | 600 | Ba4Ti2Si4O16 | 14.485 | 5 | −353.08670 | 0.007 | 0.0347 |
| VASP | r2scan+rvv10 | 600 | Ba4Ti2Si4O16 | 14.485 | 12 | −353.08763 | −0.016 | 0.0356 |
| VASP | r2scan+rvv10 (spin) | 500 | Ba4Ge4O12 | 17.052 | 8 | −282.76297 |  | 0.2383 |
| VASP | r2scan+rvv10 | 600 | Ba4Ge4O12 | 16.795 | 6 | −282.80753 | −0.051 | 0.0197 |
| VASP | r2scan+rvv10 | 600 | Ba4Ge4O12 | 16.795 | 22 | −282.80870 | −0.107 | 0.0203 |
| VASP | r2scan+rvv10 (spin) | 500 | Ba2Pb2O6 | 15.855 | 8 | −220.21707 |  | 0.0173 |
| VASP | r2scan+rvv10 | 600 | Ba2Pb2O6 | 15.652 | 8 | −220.22724 | 0.029 | 0.0036 |
| VASP | r2scan+rvv10 | 600 | Ba2Pb2O6 | 15.652 | 27 | −220.23679 | 0.024 | 0.0059 |
| VASP | r2scan+rvv10 (spin) | 500 | Ba6Si6O18 | 17.164 | 6 | −418.35463 |  | 0.1394 |
| VASP | r2scan+rvv10 | 600 | Ba6Si6O18 | 16.892 | 4 | −418.39605 | −0.021 | 0.0044 |
| VASP | r2scan+rvv10 | 600 | Ba6Si6O18 | 16.892 | 17 | −418.39730 | −0.021 | 0.0044 |
| VASP | r2scan+rvv10 (spin) | 500 | Ba3Zr2Pb1O9 | 15.170 | 6 | −284.82889 |  | 0.2131 |
| VASP | r2scan+rvv10 | 600 | Ba3Zr2Pb1O9 | 15.007 | 6 | −284.88534 | 0.060 | 0.0119 |
| VASP | r2scan+rvv10 | 600 | Ba3Zr2Pb1O9 | 15.007 | 17 | −284.89422 | 0.045 | 0.0168 |
| VASP | r2scan+rvv10 | 600 | C1O2 | 650.000 | 1 | −25.19194 | −0.000 | 0.0065 |
| VASP | r2scan+rvv10 | 600 | C1O2 | 650.000 | 1 | −25.19194 | −0.000 | 0.0066 |
| VASP | r2scan+rvv10 (spin) | 500 | C4O8 | 17.268 | 4 | −101.83379 |  | 0.3835 |
| VASP | r2scan+rvv10 | 600 | C4O8 | 13.412 | 4 | −102.13509 | −0.075 | 0.0238 |
| VASP | r2scan+rvv10 | 600 | C4O8 | 13.446 | 4 | −102.13466 | −0.008 | 0.0006 |
| VASP | r2scan+rvv10 | 600 | C4O8 | 13.446 | 15 | −102.13500 | −0.185 | 0.0004 |
| VASP | r2scan+rvv10 (spin) | 500 | C4O8 | 14.733 | 6 | −102.00402 |  | 0.3249 |
| VASP | r2scan+rvv10 | 600 | C4O8 | 13.441 | 4 | −102.13432 | −0.038 | 0.0099 |
| VASP | r2scan+rvv10 | 600 | C4O8 | 13.441 | 15 | −102.13514 | −0.208 | 0.0097 |
| VASP | r2scan+rvv10 (spin) | 500 | C2O4 | 14.759 | 18 | −50.96311 |  | 0.3321 |
| VASP | r2scan+rvv10 | 600 | C2O4 | 13.429 | 15 | −51.01568 | −0.078 | 0.0307 |
| VASP | r2scan+rvv10 | 600 | C2O4 | 13.429 | 60 | −51.01582 | −0.232 | 0.0301 |
| VASP | r2scan+rvv10 (spin) | 500 | Ba4C4O12 | 15.212 | 8 | −267.80376 |  | 0.1223 |
| VASP | r2scan+rvv10 | 600 | Ba4C4O12 | 14.936 | 6 | −267.88063 | 0.029 | 0.0149 |
| VASP | r2scan+rvv10 | 600 | Ba4C4O12 | 14.936 | 20 | −267.88133 | −0.065 | 0.0159 |
| VASP | r2scan+rvv10 (spin) | 500 | Ba3Ge12O27 | 13.409 | 6 | −488.62802 |  | 0.2541 |
| VASP | r2scan+rvv10 | 600 | Ba3Ge12O27 | 13.203 | 6 | −488.77011 | 0.103 | 0.0194 |
| VASP | r2scan+rvv10 | 600 | Ba3Ge12O27 | 13.203 | 11 | −488.77298 | −0.077 | 0.0207 |
| VASP | r2scan+rvv10 (spin) | 500 | Ba2Zr2O6 | 14.837 | 6 | −174.64725 |  | 0.0033 |
| VASP | r2scan+rvv10 | 600 | Ba2Zr2O6 | 14.758 | 6 | −174.67862 | 0.031 | 0.0013 |
| VASP | r2scan+rvv10 | 600 | Ba2Zr2O6 | 14.758 | 18 | −174.68770 | −0.022 | 0.0007 |
| VASP | r2scan+rvv10 (spin) | 500 | Pb4Ge4O16 | 11.527 | 8 | −403.43914 |  | 0.1100 |
| VASP | r2scan+rvv10 | 600 | Pb4Ge4O16 | 11.443 | 8 | −403.47643 | 0.016 | 0.0151 |
| VASP | r2scan+rvv10 | 600 | Pb4Ge4O16 | 11.443 | 24 | −403.49302 | 0.054 | 0.0206 |
| VASP | r2scan+rvv10 (spin) | 500 | Ba2Zr1Ti1O6 | 13.719 | 8 | −164.36157 |  | 0.0161 |
| VASP | r2scan+rvv10 | 600 | Ba2Zr1Ti1O6 | 13.629 | 4 | −164.37393 | 0.035 | 0.0001 |
| VASP | r2scan+rvv10 | 600 | Ba2Zr1Ti1O6 | 13.629 | 10 | −164.38678 | 0.005 | 0.0005 |
| VASP | r2scan+rvv10 (spin) | 500 | Ba2Pb2O6 | 15.847 | 10 | −220.20980 |  | 0.0845 |
| VASP | r2scan+rvv10 | 600 | Ba2Pb2O6 | 15.645 | 10 | −220.22700 | 0.069 | 0.0087 |
| VASP | r2scan+rvv10 | 600 | Ba2Pb2O6 | 15.645 | 39 | −220.23653 | 0.077 | 0.0136 |
| VASP | r2scan+rvv10 (spin) | 500 | Zr2Ge2O8 | 10.471 | 9 | −156.06403 |  | 0.1287 |
| VASP | r2scan+rvv10 | 600 | Zr2Ge2O8 | 10.435 | 8 | −156.11436 | −0.011 | 0.0044 |
| VASP | r2scan+rvv10 | 600 | Zr2Ge2O8 | 10.435 | 26 | −156.11467 | −0.041 | 0.0040 |
